# Powder patterns and thermal motion: Si3SnGeO9, polymorph S736

DFT here is VASP in r²SCAN+rVV10.

The nominal charges in Si3SnGeO9 are Si +4, Sn +2, Ge +4 and O -2.

Conventional cell of polymorph S736 at 300 K, from DFT's static cell and the learned potential's expansion by zero-point and thermal motion together
| Space group | a (Å) | b | c | α (°) | β | γ |
| --- | --- | --- | --- | --- | --- | --- |
| P2_1 | 8.263 | 4.891 | 11.148 | 90.0 | 111.1 | 90.0 |

Its highest X-ray peaks from 2θ = 3.1° to 70°, simulated for a wavelength of 1.5406 Å and lines 0.12° wide, each given by the reflection that adds the most at its top, and how far the learned potential's own cell would shift that
| h k l | d (Å) | 2θ (°) | Peak's height (highest = 100) | Shift in 2θ (°) |
| --- | --- | --- | --- | --- |
| 0 0 1 | 10.399 | 8.50 | 29 | 0.00 |
| 1 0 −1 | 7.650 | 11.56 | 53 | −0.07 |
| 1 1 −1 | 4.121 | 21.55 | 21 | −0.11 |
| 2 0 0 | 3.854 | 23.06 | 56 | −0.05 |
| 1 1 −2 | 3.589 | 24.79 | 100 | −0.12 |
| 1 1 2 | 2.967 | 30.10 | 27 | −0.02 |

Mean square displacements in S736 at 300 K, in the learned potential (Å²)
| O | Si | Ge | Sn |
| --- | --- | --- | --- |
| 0.0136 | 0.0080 | 0.0073 | 0.0101 |

Limits and warnings
Texture, absorption, anomalous scattering and diffuse scattering are left out.
With the force constants interpolated between the supercell's own wave vectors, S736 has imaginary modes down to 0.15i THz, which are left out of any sum that meets them. At q = (1/15, 1/30, −1/10) in the conventional cell's reciprocal axes, interpolation gives 0.15i THz, and a supercell that holds that wave vector gives 0.34 THz. So that mode is an artefact of the interpolation.
No separate long-range electric term is added to the phonons, so the splitting of longitudinal from transverse optical modes is missing at Γ and rough near it.
